# A shear to the peak of the stress for F1-1: Rb2Sr2AsN

Its self-consistent runs, the preliminary ones and those for corrections included. Energies and band edges depend on the cutoff and k-points, and different programs and functionals share no zero
| Program | Functional | Cutoff (eV) | Cell | Å³/atom | k-points | Energy (eV) | Pressure (GPa) | Largest force (eV/Å) |
| --- | --- | --- | --- | --- | --- | --- | --- | --- |
| Our DFT code | r2scan+rvv10 | 500 | Rb16Sr16As8N8 | 40.317 | 11 | −151296.47454 | −0.000 | 0.0021 |
| Our DFT code | r2scan+rvv10 | 500 | Rb16Sr16As8N8 | 40.317 | 31 | −151296.48053 | −0.000 | 0.0087 |
| Our DFT code | r2scan+rvv10 | 500 | Rb16Sr16As8N8 | 40.317 | 26 | −151296.45896 | −0.000 | 0.0018 |
| Our DFT code | r2scan+rvv10 | 500 | Rb16Sr16As8N8 | 40.721 | 26 | −151296.43963 | −0.126 | 0.0013 |
| Our DFT code | r2scan+rvv10 | 500 | Rb16Sr16As8N8 | 40.721 | 26 | −151296.44404 | −0.122 | 0.0011 |
| Our DFT code | r2scan+rvv10 | 500 | Rb16Sr16As8N8 | 40.721 | 26 | −151296.45082 | −0.101 | 0.0012 |
| Our DFT code | r2scan+rvv10 | 500 | Rb16Sr16As8N8 | 40.317 | 26 | −151296.45242 | −0.003 | 0.0004 |
| Our DFT code | r2scan+rvv10 | 500 | Rb16Sr16As8N8 | 40.317 | 26 | −151296.45667 | −0.000 | 0.0014 |
| Our DFT code | r2scan+rvv10 | 500 | Rb16Sr16As8N8 | 40.321 | 26 | −151296.45924 | 0.000 | 0.0012 |
| Our DFT code | r2scan+rvv10 | 500 | Rb16Sr16As8N8 | 40.335 | 26 | −151296.41254 | 0.002 | 0.0025 |
| Our DFT code | r2scan+rvv10 | 500 | Rb16Sr16As8N8 | 40.325 | 26 | −151296.41375 | −0.001 | 0.0003 |
| Our DFT code | r2scan+rvv10 | 500 | Rb16Sr16As8N8 | 40.329 | 26 | −151296.27000 | −0.001 | 0.0016 |
| Our DFT code | r2scan+rvv10 | 500 | Rb16Sr16As8N8 | 40.330 | 26 | −151296.27000 | 0.000 | 0.0013 |
| Our DFT code | r2scan+rvv10 | 500 | Rb16Sr16As8N8 | 40.336 | 26 | −151296.03848 | 0.020 | 0.0011 |
| Our DFT code | r2scan+rvv10 | 500 | Rb16Sr16As8N8 | 40.426 | 26 | −151296.03892 | 0.005 | 0.0017 |
| Our DFT code | r2scan+rvv10 | 500 | Rb16Sr16As8N8 | 40.452 | 26 | −151296.03884 | 0.000 | 0.0018 |
| Our DFT code | r2scan+rvv10 | 500 | Rb16Sr16As8N8 | 40.573 | 26 | −151295.75737 | 0.071 | 0.0005 |
| Our DFT code | r2scan+rvv10 | 500 | Rb16Sr16As8N8 | 40.984 | 26 | −151295.76692 | 0.023 | 0.0006 |
| Our DFT code | r2scan+rvv10 | 500 | Rb16Sr16As8N8 | 41.171 | 26 | −151295.76806 | −0.001 | 0.0006 |
| Our DFT code | r2scan+rvv10 | 500 | Rb16Sr16As8N8 | 41.607 | 26 | −151295.78535 | −0.066 | 0.0004 |
| Our DFT code | r2scan+rvv10 | 500 | Rb16Sr16As8N8 | 42.241 | 26 | −151295.82567 | −0.215 | 0.0003 |
| Our DFT code | r2scan+rvv10 | 500 | Rb16Sr16As8N8 | 42.619 | 26 | −151295.86990 | −0.308 | 0.0007 |
| Our DFT code | r2scan+rvv10 | 500 | Rb16Sr16As8N8 | 42.763 | 26 | −151295.93746 | −0.366 | 0.0004 |
| Our DFT code | r2scan+rvv10 | 500 | Rb16Sr16As8N8 | 42.741 | 26 | −151296.02347 | −0.397 | 0.0024 |
| Our DFT code | r2scan+rvv10 | 500 | Rb16Sr16As8N8 | 42.549 | 26 | −151296.12686 | −0.397 | 0.0026 |
| Our DFT code | r2scan+rvv10 | 500 | Rb16Sr16As8N8 | 42.153 | 26 | −151296.24509 | −0.354 | 0.0013 |
| Our DFT code | r2scan+rvv10 | 500 | Rb16Sr16As8N8 | 41.415 | 26 | −151296.36933 | −0.232 | 0.0007 |
| Our DFT code | r2scan+rvv10 | 500 | Rb16Sr16As8N8 | 40.388 | 26 | −151296.43516 | −0.010 | 0.0008 |
| Our DFT code | r2scan+rvv10 | 500 | Rb16Sr16As8N8 | 40.358 | 26 | −151296.44458 | −0.007 | 0.0009 |
